# Powder patterns and thermal motion: Na4MnSiPt2Pb4CSeF36, polymorph S163

DFT here is VASP in r²SCAN+rVV10.

The nominal charges in Na4MnSiPt2Pb4CSeF36 are Na +1, Mn +4, Si +4, Pt +4, Pb +2, C +4, Se +4 and F -1.

Conventional cell of polymorph S163 at 300 K, from DFT's static cell and the learned potential's expansion by zero-point and thermal motion together
| Space group | a (Å) | b | c | α (°) | β | γ |
| --- | --- | --- | --- | --- | --- | --- |
| P1 | 9.158 | 9.752 | 9.860 | 120.3 | 98.9 | 99.3 |

Its highest X-ray peaks from 2θ = 3.1° to 70°, simulated for a wavelength of 1.5406 Å and lines 0.12° wide, each given by the reflection that adds the most at its top, and how far the learned potential's own cell would shift that
| h k l | d (Å) | 2θ (°) | Peak's height (highest = 100) | Shift in 2θ (°) |
| --- | --- | --- | --- | --- |
| 0 0 1 | 8.183 | 10.80 | 89 | −0.03 |
| 0 1 0 | 8.083 | 10.94 | 94 | −0.05 |
| 1 1 −2 | 4.568 | 19.41 | 72 | −0.18 |
| 2 −2 1 | 3.536 | 25.16 | 100 | −0.11 |
| 2 1 0 | 3.445 | 25.84 | 69 | −0.25 |
| 0 3 −1 | 3.109 | 28.69 | 80 | −0.24 |

Mean square displacements in S163 at 300 K, in the learned potential (Å²)
| C | F | Na | Si | Mn | Se | Pt | Pb |
| --- | --- | --- | --- | --- | --- | --- | --- |
| 0.0457 | 0.0409 | 0.0366 | 0.0185 | 0.0186 | 0.0268 | 0.0174 | 0.0211 |

Limits and warnings
Texture, absorption, anomalous scattering and diffuse scattering are left out.
The neutron pattern is the nuclei's alone, with no magnetic lines.
In S163 55% of the rms force at 300 K isn't harmonic, so its values at that temperature and above are rough.
No separate long-range electric term is added to the phonons, so the splitting of longitudinal from transverse optical modes is missing at Γ and rough near it.
Fluorescence from Mn would raise the background at this wavelength (copper Kα₁).
